# A comparison of methods: Na3Hg2HN6O19 (part 2 of 2)

The nominal charges in Na3Hg2HN6O19 are Na +1, Hg +2, H +1, N +5 and O -2.

VASP's OUTCAR for NaNO3, relaxed in r2SCAN+D4
  FREE ENERGIE OF THE ION-ELECTRON SYSTEM (eV)
  ---------------------------------------------------
  free  energy   TOTEN  =       -72.0260312950 eV
  energy  without entropy=      -72.0260312950  energy(sigma->0) =      -72.02603129
  Edisp (eV):   -0.34443
  in kB      -3.20032    -3.20032    -3.03674     0.00000    -0.00000    -0.00000
  external pressure =       -3.15 kB  Pullay stress =        0.00 kB
 VOLUME and BASIS-vectors are now :
 -----------------------------------------------------------------------------
  energy-cutoff  :      600.00
  volume of cell :      119.43
      direct lattice vectors                 reciprocal lattice vectors
    -5.049169549  0.000000000 -0.000000000    -0.198052371 -0.114345590  0.123248752
     2.524584775 -4.372709098 -0.000000000    -0.000000000 -0.228691179  0.061624376
     2.524584775  1.457569699  5.409114930    -0.000000000 -0.000000000  0.184873129
  length of vectors
     5.049169549  5.049169549  6.144636852     0.259788203  0.236848515  0.184873129

VASP's OUTCAR for HgHNO4, relaxed in r2SCAN+D3(BJ)
  FREE ENERGIE OF THE ION-ELECTRON SYSTEM (eV)
  ---------------------------------------------------
  free  energy   TOTEN  =      -359.8858036288 eV
  energy  without entropy=     -359.8858036288  energy(sigma->0) =     -359.88580363
 Edisp (eV)   -1.51158
  in kB      -4.68623    -4.78026    -4.78063     0.00000     0.00000    -0.51442
  external pressure =       -4.75 kB  Pullay stress =        0.00 kB
 VOLUME and BASIS-vectors are now :
 -----------------------------------------------------------------------------
  energy-cutoff  :      600.00
  volume of cell :      331.89
      direct lattice vectors                 reciprocal lattice vectors
     6.567991646  0.000000000 -0.023513433     0.152504002  0.000000000  0.069960365
     0.000000000  7.172534049  0.000000000     0.000000000  0.139420739  0.000000000
    -3.237233796  0.000000000  7.056725719     0.000508152  0.000000000  0.141941893
  length of vectors
     6.568033735  7.172534049  7.763830275     0.167785349  0.139420739  0.141942803

VASP's OUTCAR for HgHNO4, relaxed in r2SCAN+D4
  FREE ENERGIE OF THE ION-ELECTRON SYSTEM (eV)
  ---------------------------------------------------
  free  energy   TOTEN  =      -359.8006112861 eV
  energy  without entropy=     -359.8006112861  energy(sigma->0) =     -359.80061129
  Edisp (eV):   -1.42491
  in kB      -3.09929    -3.36050    -3.25276     0.00000     0.00000     0.27992
  external pressure =       -3.24 kB  Pullay stress =        0.00 kB
 VOLUME and BASIS-vectors are now :
 -----------------------------------------------------------------------------
  energy-cutoff  :      600.00
  volume of cell :      331.93
      direct lattice vectors                 reciprocal lattice vectors
     6.569740749  0.000000000 -0.043806525     0.152682924  0.000000000  0.070474121
     0.000000000  7.176299968  0.000000000     0.000000000  0.139347575  0.000000000
    -3.259707027  0.000000000  7.062189492     0.000947087  0.000000000  0.142036294
  length of vectors
     6.569886796  7.176299968  7.778188113     0.168162650  0.139347575  0.142039452

VASP's OUTCAR for HgN2O6, relaxed in r2SCAN+D3(BJ)
  FREE ENERGIE OF THE ION-ELECTRON SYSTEM (eV)
  ---------------------------------------------------
  free  energy   TOTEN  =      -856.9606111095 eV
  energy  without entropy=     -856.9606111095  energy(sigma->0) =     -856.96061111
 Edisp (eV)   -3.53169
  in kB      -3.66128    -3.80598    -3.55783     0.00000     0.00000     0.00000
  external pressure =       -3.68 kB  Pullay stress =        0.00 kB
 VOLUME and BASIS-vectors are now :
 -----------------------------------------------------------------------------
  energy-cutoff  :      600.00
  volume of cell :      893.51
      direct lattice vectors                 reciprocal lattice vectors
    -7.588018135  0.000000000  0.000000000    -0.131786717  0.000000000  0.000000000
     0.000000000  0.000000000 -7.634377201     0.000000000  0.000000000 -0.130986454
     0.000000000-15.423931133  0.000000000     0.000000000 -0.064834314  0.000000000
  length of vectors
     7.588018135  7.634377201 15.423931133     0.131786717  0.130986454  0.064834314

VASP's OUTCAR for HgN2O6, relaxed in r2SCAN+D4
  FREE ENERGIE OF THE ION-ELECTRON SYSTEM (eV)
  ---------------------------------------------------
  free  energy   TOTEN  =      -857.0756612424 eV
  energy  without entropy=     -857.0756612424  energy(sigma->0) =     -857.07566124
  Edisp (eV):   -3.64199
  in kB      -4.03504    -4.22405    -4.41739     0.00000     0.00000     0.00000
  external pressure =       -4.23 kB  Pullay stress =        0.00 kB
 VOLUME and BASIS-vectors are now :
 -----------------------------------------------------------------------------
  energy-cutoff  :      600.00
  volume of cell :      893.93
      direct lattice vectors                 reciprocal lattice vectors
    -7.592848616  0.000000000  0.000000000    -0.131702876  0.000000000  0.000000000
     0.000000000  0.000000000 -7.639065964     0.000000000  0.000000000 -0.130906056
     0.000000000-15.411965245  0.000000000     0.000000000 -0.064884652  0.000000000
  length of vectors
     7.592848616  7.639065964 15.411965245     0.131702876  0.130906056  0.064884652

VASP's OUTCAR for Hg3N2O8, relaxed in r2SCAN+D3(BJ)
  FREE ENERGIE OF THE ION-ELECTRON SYSTEM (eV)
  ---------------------------------------------------
  free  energy   TOTEN  =     -1761.28456529 eV
  energy  without entropy=    -1761.28456529  energy(sigma->0) =    -1761.28456529
 Edisp (eV)   -7.11190
  in kB      -2.91557    -2.80587    -2.85819     0.00000     0.00000     0.00000
  external pressure =       -2.86 kB  Pullay stress =        0.00 kB
 VOLUME and BASIS-vectors are now :
 -----------------------------------------------------------------------------
  energy-cutoff  :      600.00
  volume of cell :     1445.92
      direct lattice vectors                 reciprocal lattice vectors
     6.989159485  0.000000000  0.000000000     0.143078721  0.000000000  0.000000000
     0.000000000 13.586599763  0.000000000     0.000000000  0.073601933  0.000000000
     0.000000000  0.000000000 15.226763464     0.000000000  0.000000000  0.065673838
  length of vectors
     6.989159485 13.586599763 15.226763464     0.143078721  0.073601933  0.065673838

VASP's OUTCAR for Hg3N2O8, relaxed in r2SCAN+D4
  FREE ENERGIE OF THE ION-ELECTRON SYSTEM (eV)
  ---------------------------------------------------
  free  energy   TOTEN  =     -1760.94430113 eV
  energy  without entropy=    -1760.94430113  energy(sigma->0) =    -1760.94430113
  Edisp (eV):   -6.76444
  in kB      -2.83126    -2.75613    -2.76544     0.00000     0.00000     0.00000
  external pressure =       -2.78 kB  Pullay stress =        0.00 kB
 VOLUME and BASIS-vectors are now :
 -----------------------------------------------------------------------------
  energy-cutoff  :      600.00
  volume of cell :     1447.48
      direct lattice vectors                 reciprocal lattice vectors
     6.992087711  0.000000000  0.000000000     0.143018801  0.000000000  0.000000000
     0.000000000 13.581215023  0.000000000     0.000000000  0.073631115  0.000000000
     0.000000000  0.000000000 15.242855924     0.000000000  0.000000000  0.065604504
  length of vectors
     6.992087711 13.581215023 15.242855924     0.143018801  0.073631115  0.065604504

VASP's OUTCAR for Hg3N2O8, relaxed in r2SCAN+rVV10
  FREE ENERGIE OF THE ION-ELECTRON SYSTEM (eV)
  ---------------------------------------------------
  free  energy   TOTEN  =     -1724.9775844319 eV
  energy  without entropy=    -1724.9775844319  energy(sigma->0) =    -1724.97758443
  in kB       -3.4783564     -3.8418237     -3.6883973      0.0000000      0.0000000      0.0000000
  external PRESSURE =      -3.6695258 kB  Pullay stress =       0.0000000 kB
 VOLUME and BASIS-vectors are now :
 -----------------------------------------------------------------------------
  energy-cutoff  :      600.00
  volume of cell :     1421.48
      direct lattice vectors                 reciprocal lattice vectors
     6.976221121  0.000000000  0.000000000     0.143344080  0.000000000  0.000000000
     0.000000000 13.489899328  0.000000000     0.000000000  0.074129538  0.000000000
     0.000000000  0.000000000 15.104649311     0.000000000  0.000000000  0.066204781
  length of vectors
     6.976221121 13.489899328 15.104649311     0.143344080  0.074129538  0.066204781

VASP's OUTCAR for N2 gas, relaxed in r2SCAN+D3(BJ)
  FREE ENERGIE OF THE ION-ELECTRON SYSTEM (eV)
  ---------------------------------------------------
  free  energy   TOTEN  =       -18.40192709 eV
  energy  without entropy=      -18.40192709  energy(sigma->0) =      -18.40192709
 Edisp (eV)   -0.00288
  in kB      -0.05950    -0.05936    -0.06456    -0.00127    -0.00200    -0.00215
  external pressure =       -0.06 kB  Pullay stress =        0.00 kB
 VOLUME and BASIS-vectors are now :
 -----------------------------------------------------------------------------
  energy-cutoff  :      600.00
  volume of cell :     1698.20
      direct lattice vectors                 reciprocal lattice vectors
    11.613060000  0.000000000  0.000000000     0.086109949 -0.000000000 -0.000000000
     0.000000000 11.961520000  0.000000000     0.000000000  0.083601415 -0.000000000
     0.000000000  0.000000000 12.225180000     0.000000000  0.000000000  0.081798387
  length of vectors
    11.613060000 11.961520000 12.225180000     0.086109949  0.083601415  0.081798387

VASP's OUTCAR for N2 gas, relaxed in r2SCAN+D4
  FREE ENERGIE OF THE ION-ELECTRON SYSTEM (eV)
  ---------------------------------------------------
  free  energy   TOTEN  =       -18.40133878 eV
  energy  without entropy=      -18.40133878  energy(sigma->0) =      -18.40133878
  Edisp (eV):   -0.00229
  in kB      -0.05949    -0.05935    -0.06455    -0.00126    -0.00199    -0.00214
  external pressure =       -0.06 kB  Pullay stress =        0.00 kB
 VOLUME and BASIS-vectors are now :
 -----------------------------------------------------------------------------
  energy-cutoff  :      600.00
  volume of cell :     1698.20
      direct lattice vectors                 reciprocal lattice vectors
    11.613060000 -0.000000000 -0.000000000     0.086109949 -0.000000000 -0.000000000
     0.000000000 11.961520000  0.000000000     0.000000000  0.083601415 -0.000000000
     0.000000000  0.000000000 12.225180000     0.000000000 -0.000000000  0.081798387
  length of vectors
    11.613060000 11.961520000 12.225180000     0.086109949  0.083601415  0.081798387

VASP's OUTCAR for N2 gas, relaxed in r2SCAN+rVV10
  FREE ENERGIE OF THE ION-ELECTRON SYSTEM (eV)
  ---------------------------------------------------
  free  energy   TOTEN  =       -17.9578946390 eV
  energy  without entropy=      -17.9578946390  energy(sigma->0) =      -17.95789464
  in kB       -0.0627023     -0.0634147     -0.0680205     -0.0066190     -0.0075408     -0.0072437
  external PRESSURE =      -0.0647125 kB  Pullay stress =       0.0000000 kB
 VOLUME and BASIS-vectors are now :
 -----------------------------------------------------------------------------
  energy-cutoff  :      600.00
  volume of cell :     1698.20
      direct lattice vectors                 reciprocal lattice vectors
    11.613060000  0.000000000  0.000000000     0.086109949 -0.000000000 -0.000000000
     0.000000000 11.961520000  0.000000000     0.000000000  0.083601415 -0.000000000
     0.000000000  0.000000000 12.225180000     0.000000000  0.000000000  0.081798387
  length of vectors
    11.613060000 11.961520000 12.225180000     0.086109949  0.083601415  0.081798387

VASP's OUTCAR for O2 gas, relaxed in r2SCAN+D3(BJ)
  FREE ENERGIE OF THE ION-ELECTRON SYSTEM (eV)
  ---------------------------------------------------
  free  energy   TOTEN  =       -12.04109698 eV
  energy  without entropy=      -12.04109698  energy(sigma->0) =      -12.04109698
 Edisp (eV)   -0.00177
  in kB      -0.03931    -0.03340    -0.06119    -0.00003    -0.00231     0.00131
  external pressure =       -0.04 kB  Pullay stress =        0.00 kB
 VOLUME and BASIS-vectors are now :
 -----------------------------------------------------------------------------
  energy-cutoff  :      600.00
  volume of cell :     1634.34
      direct lattice vectors                 reciprocal lattice vectors
    11.284980000 -0.000000000 -0.000000000     0.088613360 -0.000000000 -0.000000000
     0.000000000 11.338940000  0.000000000     0.000000000  0.088191665 -0.000000000
     0.000000000  0.000000000 12.772320000    -0.000000000 -0.000000000  0.078294311
  length of vectors
    11.284980000 11.338940000 12.772320000     0.088613360  0.088191665  0.078294311

VASP's OUTCAR for O2 gas, relaxed in r2SCAN+D4
  FREE ENERGIE OF THE ION-ELECTRON SYSTEM (eV)
  ---------------------------------------------------
  free  energy   TOTEN  =       -12.04110728 eV
  energy  without entropy=      -12.04110728  energy(sigma->0) =      -12.04110728
  Edisp (eV):   -0.00178
  in kB      -0.03931    -0.03340    -0.06123    -0.00003    -0.00231     0.00130
  external pressure =       -0.04 kB  Pullay stress =        0.00 kB
 VOLUME and BASIS-vectors are now :
 -----------------------------------------------------------------------------
  energy-cutoff  :      600.00
  volume of cell :     1634.34
      direct lattice vectors                 reciprocal lattice vectors
    11.284980000 -0.000000000 -0.000000000     0.088613360 -0.000000000 -0.000000000
     0.000000000 11.338940000  0.000000000     0.000000000  0.088191665 -0.000000000
     0.000000000  0.000000000 12.772320000    -0.000000000 -0.000000000  0.078294311
  length of vectors
    11.284980000 11.338940000 12.772320000     0.088613360  0.088191665  0.078294311

VASP's OUTCAR for O2 gas, relaxed in r2SCAN+rVV10
  FREE ENERGIE OF THE ION-ELECTRON SYSTEM (eV)
  ---------------------------------------------------
  free  energy   TOTEN  =       -11.5183217269 eV
  energy  without entropy=      -11.5183217269  energy(sigma->0) =      -11.51832173
  in kB       -0.0404184     -0.0347033     -0.0600797     -0.0000751     -0.0021966      0.0008075
  external PRESSURE =      -0.0450671 kB  Pullay stress =       0.0000000 kB
 VOLUME and BASIS-vectors are now :
 -----------------------------------------------------------------------------
  energy-cutoff  :      600.00
  volume of cell :     1634.34
      direct lattice vectors                 reciprocal lattice vectors
    11.284980000  0.000000000  0.000000000     0.088613360 -0.000000000 -0.000000000
     0.000000000 11.338940000  0.000000000     0.000000000  0.088191665 -0.000000000
     0.000000000  0.000000000 12.772320000     0.000000000 -0.000000000  0.078294311
  length of vectors
    11.284980000 11.338940000 12.772320000     0.088613360  0.088191665  0.078294311

VASP's OUTCAR for HgO, relaxed in r2SCAN+D3(BJ)
  FREE ENERGIE OF THE ION-ELECTRON SYSTEM (eV)
  ---------------------------------------------------
  free  energy   TOTEN  =      -225.37606888 eV
  energy  without entropy=     -225.37606888  energy(sigma->0) =     -225.37606888
 Edisp (eV)   -0.95621
  in kB      -0.16202    -0.95876    -0.21122     0.00000     0.00000     0.00000
  external pressure =       -0.44 kB  Pullay stress =        0.00 kB
 VOLUME and BASIS-vectors are now :
 -----------------------------------------------------------------------------
  energy-cutoff  :      600.00
  volume of cell :      130.01
      direct lattice vectors                 reciprocal lattice vectors
     0.000000000  0.000000000 -3.540318694     0.000000000  0.000000000 -0.282460447
     0.000000000 -5.533632791  0.000000000     0.000000000 -0.180713112  0.000000000
    -6.636335363  0.000000000  0.000000000    -0.150685573  0.000000000  0.000000000
  length of vectors
     3.540318694  5.533632791  6.636335363     0.282460447  0.180713112  0.150685573

VASP's OUTCAR for HgO, relaxed in r2SCAN+D4
  FREE ENERGIE OF THE ION-ELECTRON SYSTEM (eV)
  ---------------------------------------------------
  free  energy   TOTEN  =      -225.23430167 eV
  energy  without entropy=     -225.23430167  energy(sigma->0) =     -225.23430167
  Edisp (eV):   -0.80675
  in kB      -1.07060    -1.30437    -0.87806     0.00000     0.00000     0.00000
  external pressure =       -1.08 kB  Pullay stress =        0.00 kB
 VOLUME and BASIS-vectors are now :
 -----------------------------------------------------------------------------
  energy-cutoff  :      600.00
  volume of cell :      131.11
      direct lattice vectors                 reciprocal lattice vectors
     0.000000000  0.000000000 -3.550723186    -0.000000000 -0.000000000 -0.281632768
     0.000000000 -5.560438633  0.000000000    -0.000000000 -0.179841927 -0.000000000
    -6.640708813  0.000000000  0.000000000    -0.150586335 -0.000000000 -0.000000000
  length of vectors
     3.550723186  5.560438633  6.640708813     0.281632768  0.179841927  0.150586335

VASP's OUTCAR for HgO, relaxed in r2SCAN+rVV10
  FREE ENERGIE OF THE ION-ELECTRON SYSTEM (eV)
  ---------------------------------------------------
  free  energy   TOTEN  =      -221.3917909497 eV
  energy  without entropy=     -221.3917909497  energy(sigma->0) =     -221.39179095
  in kB       -1.3360999     -1.8662586     -1.3811521      0.0000000     -0.0000000      0.0000000
  external PRESSURE =      -1.5278369 kB  Pullay stress =       0.0000000 kB
 VOLUME and BASIS-vectors are now :
 -----------------------------------------------------------------------------
  energy-cutoff  :      600.00
  volume of cell :      128.71
      direct lattice vectors                 reciprocal lattice vectors
     0.000000000  0.000000000 -3.523754128     0.000000000  0.000000000 -0.283788245
     0.000000000 -5.500482649  0.000000000     0.000000000 -0.181802228  0.000000000
    -6.640685585  0.000000000  0.000000000    -0.150586861  0.000000000  0.000000000
  length of vectors
     3.523754128  5.500482649  6.640685585     0.283788245  0.181802228  0.150586861

VASP's OUTCAR for H2O gas, relaxed in r2SCAN+D3(BJ)
  FREE ENERGIE OF THE ION-ELECTRON SYSTEM (eV)
  ---------------------------------------------------
  free  energy   TOTEN  =       -15.41685075 eV
  energy  without entropy=      -15.41685075  energy(sigma->0) =      -15.41685075
 Edisp (eV)   -0.00234
  in kB      -0.06358    -0.06661    -0.07194     0.00191    -0.00065    -0.00023
  external pressure =       -0.07 kB  Pullay stress =        0.00 kB
 VOLUME and BASIS-vectors are now :
 -----------------------------------------------------------------------------
  energy-cutoff  :      600.00
  volume of cell :     1792.19
      direct lattice vectors                 reciprocal lattice vectors
    11.823070000 -0.000000000 -0.000000000     0.084580401 -0.000000000 -0.000000000
     0.000000000 12.208830000 -0.000000000     0.000000000  0.081907931  0.000000000
     0.000000000 -0.000000000 12.415970000     0.000000000  0.000000000  0.080541432
  length of vectors
    11.823070000 12.208830000 12.415970000     0.084580401  0.081907931  0.080541432

VASP's OUTCAR for H2O gas, relaxed in r2SCAN+D4
  FREE ENERGIE OF THE ION-ELECTRON SYSTEM (eV)
  ---------------------------------------------------
  free  energy   TOTEN  =       -15.41581491 eV
  energy  without entropy=      -15.41581491  energy(sigma->0) =      -15.41581491
  Edisp (eV):   -0.00131
  in kB      -0.06369    -0.06678    -0.07209     0.00188    -0.00068    -0.00023
  external pressure =       -0.07 kB  Pullay stress =        0.00 kB
 VOLUME and BASIS-vectors are now :
 -----------------------------------------------------------------------------
  energy-cutoff  :      600.00
  volume of cell :     1792.19
      direct lattice vectors                 reciprocal lattice vectors
    11.823070000 -0.000000000 -0.000000000     0.084580401 -0.000000000 -0.000000000
     0.000000000 12.208830000 -0.000000000     0.000000000  0.081907931  0.000000000
     0.000000000 -0.000000000 12.415970000     0.000000000  0.000000000  0.080541432
  length of vectors
    11.823070000 12.208830000 12.415970000     0.084580401  0.081907931  0.080541432

VASP's OUTCAR for H2O gas, relaxed in r2SCAN+rVV10
  FREE ENERGIE OF THE ION-ELECTRON SYSTEM (eV)
  ---------------------------------------------------
  free  energy   TOTEN  =       -15.0644226020 eV
  energy  without entropy=      -15.0644226020  energy(sigma->0) =      -15.06442260
  in kB       -0.0581800     -0.0640249     -0.0622443     -0.0014197     -0.0041105      0.0036514
  external PRESSURE =      -0.0614830 kB  Pullay stress =       0.0000000 kB
 VOLUME and BASIS-vectors are now :
 -----------------------------------------------------------------------------
  energy-cutoff  :      600.00
  volume of cell :     1792.19
      direct lattice vectors                 reciprocal lattice vectors
    11.823070000  0.000000000  0.000000000     0.084580401 -0.000000000 -0.000000000
     0.000000000 12.208830000 -0.000000000     0.000000000  0.081907931  0.000000000
     0.000000000 -0.000000000 12.415970000     0.000000000  0.000000000  0.080541432
  length of vectors
    11.823070000 12.208830000 12.415970000     0.084580401  0.081907931  0.080541432

VASP's OUTCAR for Hg gas, relaxed in r2SCAN+D3(BJ)
  FREE ENERGIE OF THE ION-ELECTRON SYSTEM (eV)
  ---------------------------------------------------
  free  energy   TOTEN  =       -48.82505484 eV
  energy  without entropy=      -48.82505484  energy(sigma->0) =      -48.82505484
 Edisp (eV)   -0.00050
  in kB      -0.02071    -0.02031    -0.01994     0.00000     0.00000     0.00000
  external pressure =       -0.02 kB  Pullay stress =        0.00 kB
 VOLUME and BASIS-vectors are now :
 -----------------------------------------------------------------------------
  energy-cutoff  :      600.00
  volume of cell :     1441.88
      direct lattice vectors                 reciprocal lattice vectors
    11.000000000  0.000000000  0.000000000     0.090909091  0.000000000  0.000000000
     0.000000000 11.300000000  0.000000000     0.000000000  0.088495575  0.000000000
     0.000000000  0.000000000 11.600000000     0.000000000  0.000000000  0.086206897
  length of vectors
    11.000000000 11.300000000 11.600000000     0.090909091  0.088495575  0.086206897

VASP's OUTCAR for Hg gas, relaxed in r2SCAN+D4
  FREE ENERGIE OF THE ION-ELECTRON SYSTEM (eV)
  ---------------------------------------------------
  free  energy   TOTEN  =       -48.82503359 eV
  energy  without entropy=      -48.82503359  energy(sigma->0) =      -48.82503359
  Edisp (eV):   -0.00047
  in kB      -0.02064    -0.02024    -0.01989    -0.00000     0.00000     0.00000
  external pressure =       -0.02 kB  Pullay stress =        0.00 kB
 VOLUME and BASIS-vectors are now :
 -----------------------------------------------------------------------------
  energy-cutoff  :      600.00
  volume of cell :     1441.88
      direct lattice vectors                 reciprocal lattice vectors
    11.000000000  0.000000000  0.000000000     0.090909091  0.000000000  0.000000000
     0.000000000 11.300000000  0.000000000     0.000000000  0.088495575  0.000000000
     0.000000000  0.000000000 11.600000000     0.000000000  0.000000000  0.086206897
  length of vectors
    11.000000000 11.300000000 11.600000000     0.090909091  0.088495575  0.086206897

VASP's OUTCAR for Hg gas, relaxed in r2SCAN+rVV10
  FREE ENERGIE OF THE ION-ELECTRON SYSTEM (eV)
  ---------------------------------------------------
  free  energy   TOTEN  =       -47.9682319701 eV
  energy  without entropy=      -47.9682319701  energy(sigma->0) =      -47.96823197
  in kB       -0.0201136     -0.0195973     -0.0194192      0.0000000      0.0000000      0.0000000
  external PRESSURE =      -0.0197100 kB  Pullay stress =       0.0000000 kB
 VOLUME and BASIS-vectors are now :
 -----------------------------------------------------------------------------
  energy-cutoff  :      600.00
  volume of cell :     1441.88
      direct lattice vectors                 reciprocal lattice vectors
    11.000000000  0.000000000  0.000000000     0.090909091  0.000000000  0.000000000
     0.000000000 11.300000000  0.000000000     0.000000000  0.088495575  0.000000000
     0.000000000  0.000000000 11.600000000     0.000000000  0.000000000  0.086206897
  length of vectors
    11.000000000 11.300000000 11.600000000     0.090909091  0.088495575  0.086206897

VASP's OUTCAR for Na2HgO2, relaxed in r2SCAN+D3(BJ)
  FREE ENERGIE OF THE ION-ELECTRON SYSTEM (eV)
  ---------------------------------------------------
  free  energy   TOTEN  =       -75.09922532 eV
  energy  without entropy=      -75.09922532  energy(sigma->0) =      -75.09922532
 Edisp (eV)   -0.56018
  in kB      -0.12487    -0.12487    -0.74425     0.00000    -0.00000     0.00000
  external pressure =       -0.33 kB  Pullay stress =        0.00 kB
 VOLUME and BASIS-vectors are now :
 -----------------------------------------------------------------------------
  energy-cutoff  :      600.00
  volume of cell :       73.99
      direct lattice vectors                 reciprocal lattice vectors
    -3.344586624 -0.000000000  0.000000000    -0.298990612  0.000000000 -0.075593369
     0.000000000  3.344586624 -0.000000000    -0.000000000  0.298990612 -0.075593369
     1.672293312 -1.672293312 -6.614336781     0.000000000  0.000000000 -0.151186738
  length of vectors
     3.344586624  3.344586624  7.024427443     0.308398676  0.308398676  0.151186738

VASP's OUTCAR for Na2HgO2, relaxed in r2SCAN+D4
  FREE ENERGIE OF THE ION-ELECTRON SYSTEM (eV)
  ---------------------------------------------------
  free  energy   TOTEN  =       -74.79629296 eV
  energy  without entropy=      -74.79629296  energy(sigma->0) =      -74.79629296
  Edisp (eV):   -0.25142
  in kB      -0.17720    -0.17720    -0.83852     0.00000     0.00000     0.00000
  external pressure =       -0.40 kB  Pullay stress =        0.00 kB
 VOLUME and BASIS-vectors are now :
 -----------------------------------------------------------------------------
  energy-cutoff  :      600.00
  volume of cell :       75.00
      direct lattice vectors                 reciprocal lattice vectors
    -3.364292931  0.000000000  0.000000000    -0.297239277  0.000000000 -0.075454854
    -0.000000000  3.364292931  0.000000000    -0.000000000  0.297239277 -0.075454854
     1.682146465 -1.682146465 -6.626478952    -0.000000000  0.000000000 -0.150909707
  length of vectors
     3.364292931  3.364292931  7.040557987     0.306666958  0.306666958  0.150909707

VASP's OUTCAR for Na2HgO2, relaxed in r2SCAN+rVV10
  FREE ENERGIE OF THE ION-ELECTRON SYSTEM (eV)
  ---------------------------------------------------
  free  energy   TOTEN  =       -73.0257838195 eV
  energy  without entropy=      -73.0257838195  energy(sigma->0) =      -73.02578382
  in kB       -0.2716267     -0.2716267     -0.6420846      0.0000000      0.0000000      0.0000000
  external PRESSURE =      -0.3951126 kB  Pullay stress =       0.0000000 kB
 VOLUME and BASIS-vectors are now :
 -----------------------------------------------------------------------------
  energy-cutoff  :      600.00
  volume of cell :       74.28
      direct lattice vectors                 reciprocal lattice vectors
     0.000000000 -3.349697589  0.000000000     0.000000000 -0.298534412  0.075525261
    -3.349697589  0.000000000  0.000000000    -0.298534412  0.000000000 -0.075525261
     1.674848795 -1.674848795 -6.620301523     0.000000000  0.000000000 -0.151050522
  length of vectors
     3.349697589  3.349697589  7.031260856     0.307939702  0.307939702  0.151050522

VASP's OUTCAR for NaHO, relaxed in r2SCAN+D3(BJ)
  FREE ENERGIE OF THE ION-ELECTRON SYSTEM (eV)
  ---------------------------------------------------
  free  energy   TOTEN  =       -70.38228202 eV
  energy  without entropy=      -70.38228202  energy(sigma->0) =      -70.38228202
 Edisp (eV)   -0.88303
  in kB      -2.64906    -2.21253    -2.16933    -0.00000     0.00000     0.00000
  external pressure =       -2.34 kB  Pullay stress =        0.00 kB
 VOLUME and BASIS-vectors are now :
 -----------------------------------------------------------------------------
  energy-cutoff  :      600.00
  volume of cell :      109.45
      direct lattice vectors                 reciprocal lattice vectors
     3.089208156  0.000000000  0.000000000     0.323707549  0.000000000  0.000000000
     0.000000000  5.848512611  0.000000000     0.000000000  0.170983644  0.000000000
     0.000000000  0.000000000  6.057841984     0.000000000  0.000000000  0.165075286
  length of vectors
     3.089208156  5.848512611  6.057841984     0.323707549  0.170983644  0.165075286

VASP's OUTCAR for NaHO, relaxed in r2SCAN+D4
  FREE ENERGIE OF THE ION-ELECTRON SYSTEM (eV)
  ---------------------------------------------------
  free  energy   TOTEN  =       -69.82184474 eV
  energy  without entropy=      -69.82184474  energy(sigma->0) =      -69.82184474
  Edisp (eV):   -0.31144
  in kB      -2.33878    -2.34586    -2.23918     0.00000     0.00000     0.00000
  external pressure =       -2.31 kB  Pullay stress =        0.00 kB
 VOLUME and BASIS-vectors are now :
 -----------------------------------------------------------------------------
  energy-cutoff  :      600.00
  volume of cell :      111.50
      direct lattice vectors                 reciprocal lattice vectors
     3.113207020  0.000000000  0.000000000     0.321212176  0.000000000  0.000000000
     0.000000000  5.885403124  0.000000000     0.000000000  0.169911895  0.000000000
     0.000000000  0.000000000  6.085409241     0.000000000  0.000000000  0.164327486
  length of vectors
     3.113207020  5.885403124  6.085409241     0.321212176  0.169911895  0.164327486

VASP's OUTCAR for NaHO, relaxed in r2SCAN+rVV10
  FREE ENERGIE OF THE ION-ELECTRON SYSTEM (eV)
  ---------------------------------------------------
  free  energy   TOTEN  =       -67.6040594898 eV
  energy  without entropy=      -67.6040594898  energy(sigma->0) =      -67.60405949
  in kB       -2.6085124     -2.6869097     -2.7908906      0.0000000      0.0000000      0.0000000
  external PRESSURE =      -2.6954376 kB  Pullay stress =       0.0000000 kB
 VOLUME and BASIS-vectors are now :
 -----------------------------------------------------------------------------
  energy-cutoff  :      600.00
  volume of cell :      110.57
      direct lattice vectors                 reciprocal lattice vectors
     3.102125341  0.000000000  0.000000000     0.322359637  0.000000000  0.000000000
     0.000000000  5.866399338  0.000000000     0.000000000  0.170462313  0.000000000
     0.000000000  0.000000000  6.076000058     0.000000000  0.000000000  0.164581960
  length of vectors
     3.102125341  5.866399338  6.076000058     0.322359637  0.170462313  0.164581960
